# Charges and bonding: SiMo3H22, polymorph S1

Calculated with VASP (r²SCAN+rVV10 and r²SCAN).

The nominal charges in SiMo3H22 are Si +4, Mo +6 and H -1.

Charges and bonding of SiMo3H22 in polymorph S1
Structure: S1 (P1), 52 atoms
Method: Bader basins of the density in r²SCAN with rVV10, by critic2

Bader charges (e) and basin volumes (Å³), as each element's mean (± is the change with lighter settings, and at least 0.01)
Si: +0.99 ± 0.01, nominal charge +4, volume 13.5
Mo: +0.53 ± 0.01, nominal charge +6, volume 14.0, sites from +0.41 to +0.72
H: -0.12 ± 0.01, nominal charge -1, volume 10.0, sites from -0.62 to +0.02
Nominal charges are assumed with the formula, for every polymorph alike, and need not be this structure's oxidation states

Hirshfeld charges (e), as each element's mean
Si +0.02, Mo +0.15, H -0.02

Least density on the line between neighbours (e/Å³), as a mean, with their mean distance and the ELF there
H–H: 1.85 at 0.74 Å, ELF 1.00
Si–H: 0.73 at 1.56 Å, ELF 0.92
Si–Mo: 0.48 at 2.48 Å, ELF 0.52
Mo–H: 0.40 at 2.02 Å, ELF 0.24
Mo–Mo: 0.34 at 2.83 Å, ELF 0.34
Only the outer shell of Si counts in this ELF, which raises it beside that element even where a bond is ionic. A high value there doesn't show covalent bonding.

Range of the smooth density's electrostatic energy at the nuclei, among each element's sites (eV; not core levels: no exchange, correlation or one-centre terms)
Si 0.00, Mo 0.47, H 1.65

Wall time and hardware
Rough PBE steps, only to start the orbitals (for the charges), in VASP at 600 eV, 52 atoms of S1 (P1), 39 k-points, 116 bands: 468 s on 16 CPU cores (AMD EPYC)
r²SCAN+rVV10, self-consistent (for the charges), in VASP at 600 eV, 52 atoms of S1 (P1), 39 k-points, 116 bands: 1698 s on 16 CPU cores (AMD EPYC)
r²SCAN+rVV10, ELF of converged orbitals (for the charges), in VASP at 600 eV, 52 atoms of S1 (P1), 39 k-points, 116 bands: 18 s on 16 CPU cores (AMD EPYC)
Rough PBE steps, only to start the orbitals (for the charges' error bars), in VASP at 500 eV, 52 atoms of S1 (P1), 21 k-points, 115 bands: 210 s on 16 CPU cores (AMD EPYC)
r²SCAN, self-consistent (for the charges' error bars), in VASP at 500 eV, 52 atoms of S1 (P1), 21 k-points, 115 bands: 528 s on 16 CPU cores (AMD EPYC)
Bader basins in critic2, 52 atoms of S1 (P1), grid 48×80×540: 8.3 s with 16 CPU threads (AMD EPYC)
Hirshfeld charges in critic2, 52 atoms of S1 (P1), grid 48×80×540: 18.4 s with 16 CPU threads (AMD EPYC)
